# A search under pressure: LiErAlPbBr9

DFT here is VASP in r²SCAN+rVV10.

S1498 at 5 GPa, as DFT relaxed it:
P1; a 6.234, b 11.133, c 14.553, α 72.3, β 85.8, γ 75.4
Li 0.826 0.617 0.741
Li 0.487 0.952 0.739
Li 0.144 0.286 0.737
Er 0.360 0.720 0.247
Er 0.031 0.057 0.248
Er 0.547 0.444 0.552
Al 0.914 0.347 0.962
Al 0.573 0.682 0.960
Al 0.238 0.017 0.956
Pb 0.217 0.779 0.557
Pb 0.884 0.100 0.554
Pb 0.699 0.390 0.250
Br 0.387 0.978 0.118
Br 0.924 0.844 0.224
Br 0.696 0.648 0.575
Br 0.400 0.886 0.353
Br 0.844 0.943 0.429
Br 0.772 0.383 0.808
Br 0.246 0.508 0.695
Br 0.305 0.242 0.913
Br 0.864 0.115 0.015
Br 0.082 0.304 0.117
Br 0.592 0.166 0.223
Br 0.373 0.998 0.572
Br 0.092 0.208 0.359
Br 0.506 0.291 0.440
Br 0.436 0.712 0.805
Br 0.895 0.843 0.708
Br 0.973 0.576 0.919
Br 0.535 0.449 0.018
Br 0.715 0.665 0.115
Br 0.228 0.519 0.222
Br 0.998 0.336 0.569
Br 0.726 0.569 0.362
Br 0.191 0.608 0.436
Br 0.097 0.052 0.800
Br 0.551 0.203 0.693
Br 0.627 0.918 0.910
Br 0.190 0.786 0.012
Li has 6 Br at 2.43–2.80 Å; Er has 7 Br at 2.70–2.98 Å; Al has 6 Br at 2.36–2.61 Å; Pb has 7 or 8 Br at 2.88–3.42 Å.

VASP's OSZICAR for S1498 at 5 GPa, and the stress from its OUTCAR, to which the script adds a correction for the finite basis (the Pulay stress):
       N       E                     dE             d eps       ncg     rms          rms(c)
DAV:   1    -0.709884830014E+03   -0.70988E+03   -0.78382E+00  8216   0.119E+01    0.332E+00
DAV:   2    -0.709857637797E+03    0.27192E-01   -0.62134E-01 10336   0.424E+00    0.224E+00
DAV:   3    -0.709845732678E+03    0.11905E-01   -0.18671E-01  9440   0.172E+00    0.918E-01
DAV:   4    -0.709847170420E+03   -0.14377E-02   -0.29111E-02 10120   0.746E-01    0.438E-01
DAV:   5    -0.709847210000E+03   -0.39580E-04   -0.35249E-03 10360   0.278E-01    0.132E-01
DAV:   6    -0.709847167567E+03    0.42433E-04   -0.94481E-04 10088   0.136E-01    0.102E-01
DAV:   7    -0.709847164029E+03    0.35384E-05   -0.26095E-04  8960   0.649E-02    0.392E-02
DAV:   8    -0.709847146893E+03    0.17136E-04   -0.24891E-05  4800   0.367E-02    0.229E-02
DAV:   9    -0.709847150406E+03   -0.35129E-05   -0.89549E-06  4304   0.320E-02
   1 F= -.70984715E+03 E0= -.70984715E+03  d E =-.774843E-32
  in kB      49.48331    49.88260    49.68604    -0.12080    -0.00104    -0.07954
  external pressure =       49.68 kB  Pullay stress =        0.00 kB

S2261 at 5 GPa, as DFT relaxed it:
Cm; a 11.885, b 3.734, c 14.135, α 90.0, β 99.2, γ 90.0
Li 2a 0.365 0.500 0.737
Er 2a 0.188 0.500 0.224
Al 2a 0.273 0.000 0.514
Pb 2a 0.137 0.000 0.915
Br 2a 0.292 0.000 0.121
Br 2a 0.029 0.000 0.254
Br 2a 0.418 0.500 0.554
Br 2a 0.329 0.000 0.353
Br 2a 0.135 0.500 0.456
Br 2a 0.015 0.500 0.765
Br 2a 0.219 0.000 0.667
Br 2a 0.326 0.500 0.904
Br 2a 0.044 0.500 0.048
Li has 6 Br at 2.47–2.76 Å; Er has 7 Br at 2.74–2.94 Å; Al has 6 Br at 2.34–2.54 Å; Pb has 7 Br at 2.95–3.19 Å.

VASP's OSZICAR for S2261 at 5 GPa, and the stress from its OUTCAR, to which the script adds a correction for the finite basis (the Pulay stress):
       N       E                     dE             d eps       ncg     rms          rms(c)
DAV:   1    -0.236545784210E+03   -0.23655E+03   -0.23455E+00  6260   0.110E+01    0.213E+00
DAV:   2    -0.236529018140E+03    0.16766E-01   -0.11641E-01  6724   0.206E+00    0.137E+00
DAV:   3    -0.236527673087E+03    0.13451E-02   -0.54238E-02  6508   0.116E+00    0.579E-01
DAV:   4    -0.236527439227E+03    0.23386E-03   -0.68649E-03  6788   0.475E-01    0.173E-01
DAV:   5    -0.236527429139E+03    0.10088E-04   -0.80437E-04  5808   0.124E-01    0.827E-02
DAV:   6    -0.236527435521E+03   -0.63821E-05   -0.15363E-04  7200   0.792E-02    0.441E-02
DAV:   7    -0.236527427699E+03    0.78222E-05   -0.35792E-05  5652   0.247E-02    0.104E-02
DAV:   8    -0.236527428941E+03   -0.12423E-05   -0.26514E-06  2996   0.153E-02
   1 F= -.23652743E+03 E0= -.23652743E+03  d E =-.134464E-12
  in kB      49.48265    49.17188    49.74935    -0.00000     0.00000     0.00313
  external pressure =       49.47 kB  Pullay stress =        0.00 kB

P2 at 5 GPa, as DFT relaxed it:
P1; a 6.227, b 7.553, c 14.205, α 82.4, β 80.5, γ 72.3
Li 0.692 0.265 0.278
Li 0.543 0.480 0.491
Er 0.805 0.046 0.008
Er 0.797 0.543 0.012
Al 0.551 0.994 0.492
Al 0.691 0.751 0.277
Pb 0.399 0.213 0.745
Pb 0.396 0.710 0.747
Br 0.533 0.332 0.125
Br 0.947 0.943 0.207
Br 0.262 0.276 0.551
Br 0.406 0.585 0.331
Br 0.828 0.164 0.433
Br 0.029 0.541 0.790
Br 0.727 0.904 0.638
Br 0.594 0.872 0.899
Br 0.133 0.711 0.999
Br 0.521 0.839 0.125
Br 0.959 0.471 0.210
Br 0.277 0.810 0.553
Br 0.401 0.051 0.336
Br 0.838 0.692 0.429
Br 0.020 0.044 0.797
Br 0.709 0.410 0.642
Br 0.596 0.377 0.897
Br 0.135 0.215 0.006
Li has 6 Br at 2.44–2.76 Å; Er has 8 Br at 2.72–3.25 Å; Al has 6 Br at 2.42–2.60 Å; Pb has 7 Br at 2.89–3.22 Å.

VASP's OSZICAR for P2 at 5 GPa, and the stress from its OUTCAR, to which the script adds a correction for the finite basis (the Pulay stress):
       N       E                     dE             d eps       ncg     rms          rms(c)
DAV:   1    -0.473164905053E+03   -0.47316E+03   -0.51198E+00  5440   0.111E+01    0.269E+00
DAV:   2    -0.473121377684E+03    0.43527E-01   -0.38923E-01  6776   0.389E+00    0.171E+00
DAV:   3    -0.473109889956E+03    0.11488E-01   -0.16026E-01  6568   0.159E+00    0.731E-01
DAV:   4    -0.473110185623E+03   -0.29567E-03   -0.29062E-02  6376   0.686E-01    0.525E-01
DAV:   5    -0.473110614195E+03   -0.42857E-03   -0.38393E-03  6944   0.289E-01    0.149E-01
DAV:   6    -0.473110533932E+03    0.80262E-04   -0.70770E-04  6360   0.121E-01    0.123E-01
DAV:   7    -0.473110532775E+03    0.11573E-05   -0.34462E-04  5744   0.635E-02    0.884E-02
DAV:   8    -0.473110497667E+03    0.35108E-04   -0.82546E-05  5296   0.438E-02    0.350E-02
DAV:   9    -0.473110498550E+03   -0.88270E-06   -0.77297E-06  2624   0.154E-02
   1 F= -.47311050E+03 E0= -.47311050E+03  d E =-.268636-134
  in kB      49.83108    49.38789    50.01679    -0.31794     0.00851    -0.07090
  external pressure =       49.75 kB  Pullay stress =        0.00 kB

ErBr3 at 5 GPa, as DFT relaxed it:
Cmcm; a 3.792, b 11.830, c 8.741, α 90.0, β 90.0, γ 90.0
Er 4c 0.000 0.244 0.750
Br 8f 0.500 0.359 0.935
Br 4c 0.000 0.424 0.250
Er has 8 Br at 2.75–3.01 Å.

VASP's OSZICAR for ErBr3 at 5 GPa, and the stress from its OUTCAR, to which the script adds a correction for the finite basis (the Pulay stress):
       N       E                     dE             d eps       ncg     rms          rms(c)
DAV:   1    -0.162181947961E+03   -0.16218E+03   -0.21587E+00  3640   0.112E+01    0.130E+00
DAV:   2    -0.162166918930E+03    0.15029E-01   -0.73353E-02  3928   0.235E+00    0.873E-01
DAV:   3    -0.162163676532E+03    0.32424E-02   -0.21001E-02  3760   0.677E-01    0.504E-01
DAV:   4    -0.162164077673E+03   -0.40114E-03   -0.13861E-03  4184   0.403E-01    0.800E-02
DAV:   5    -0.162164078222E+03   -0.54852E-06   -0.26079E-04  3888   0.946E-02    0.249E-02
DAV:   6    -0.162164072025E+03    0.61967E-05   -0.12744E-05  3376   0.361E-02    0.108E-02
DAV:   7    -0.162164068167E+03    0.38578E-05   -0.11412E-05  2136   0.236E-02    0.403E-03
DAV:   8    -0.162164068310E+03   -0.14248E-06   -0.17025E-06  1456   0.194E-02
   1 F= -.16216407E+03 E0= -.16216407E+03  d E =-.331951E-23
  in kB      49.65390    49.67253    49.93493     0.00000    -0.00000     0.00000
  external pressure =       49.75 kB  Pullay stress =        0.00 kB

PbBr2 at 5 GPa, as DFT relaxed it:
Pnma; a 7.593, b 4.601, c 9.198, α 90.0, β 90.0, γ 90.0
Pb 4c 0.738 0.250 0.892
Br 4c 0.527 0.250 0.171
Br 4c 0.355 0.750 0.429
Pb has 9 Br at 2.96–3.55 Å.

VASP's OSZICAR for PbBr2 at 5 GPa, and the stress from its OUTCAR, to which the script adds a correction for the finite basis (the Pulay stress):
       N       E                     dE             d eps       ncg     rms          rms(c)
DAV:   1    -0.338991642245E+03   -0.33899E+03   -0.21643E+00  2424   0.118E+01    0.112E+00
DAV:   2    -0.338953835915E+03    0.37806E-01   -0.16614E-01  3104   0.347E+00    0.584E-01
DAV:   3    -0.338943330539E+03    0.10505E-01   -0.88611E-02  2840   0.162E+00    0.210E-01
DAV:   4    -0.338942560186E+03    0.77035E-03   -0.91830E-03  2800   0.528E-01    0.129E-01
DAV:   5    -0.338942788434E+03   -0.22825E-03   -0.12516E-03  2816   0.307E-01    0.257E-02
DAV:   6    -0.338942794475E+03   -0.60405E-05   -0.10041E-04  2984   0.805E-02    0.970E-03
DAV:   7    -0.338942790682E+03    0.37925E-05   -0.85508E-06  1768   0.410E-02    0.441E-03
DAV:   8    -0.338942796381E+03   -0.56984E-05   -0.98022E-06  1576   0.174E-02    0.141E-03
DAV:   9    -0.338942796453E+03   -0.72368E-07   -0.17774E-06  1248   0.211E-02
   1 F= -.33894280E+03 E0= -.33894280E+03  d E =-.420244E-41
  in kB      49.69158    49.77780    49.94488     0.00000     0.00000     0.00000
  external pressure =       49.80 kB  Pullay stress =        0.00 kB

AlBr3 at 5 GPa, as DFT relaxed it:
C2/m; a 6.098, b 10.565, c 6.091, α 90.0, β 109.2, γ 90.0
Al 4g 0.000 0.833 0.000
Br 4i 0.238 0.000 0.250
Br 8j 0.748 0.671 0.754
Al has 6 Br at 2.45–2.46 Å.

VASP's OSZICAR for AlBr3 at 5 GPa, and the stress from its OUTCAR, to which the script adds a correction for the finite basis (the Pulay stress):
       N       E                     dE             d eps       ncg     rms          rms(c)
DAV:   1    -0.101387680382E+03   -0.10139E+03   -0.13820E+00  2720   0.668E+00    0.182E+00
DAV:   2    -0.101359925822E+03    0.27755E-01   -0.84042E-02  3160   0.134E+00    0.141E+00
DAV:   3    -0.101358631850E+03    0.12940E-02   -0.38863E-02  3256   0.797E-01    0.831E-01
DAV:   4    -0.101358691670E+03   -0.59819E-04   -0.38856E-03  3168   0.315E-01    0.839E-02
DAV:   5    -0.101358585626E+03    0.10604E-03   -0.41261E-04  3144   0.109E-01    0.252E-02
DAV:   6    -0.101358589737E+03   -0.41107E-05   -0.58869E-05  3472   0.330E-02    0.363E-02
DAV:   7    -0.101358586559E+03    0.31779E-05   -0.50276E-06  2632   0.102E-02    0.661E-03
DAV:   8    -0.101358587906E+03   -0.13471E-05   -0.58847E-07  2080   0.382E-03
   1 F= -.10135859E+03 E0= -.10135859E+03  d E =-.117960E-12
  in kB      49.91385    49.87317    49.74399     0.00000     0.00000    -0.03415
  external pressure =       49.84 kB  Pullay stress =        0.00 kB

LiBr at 5 GPa, as DFT relaxed it:
Fm-3m; a 5.219, b 5.219, c 5.219, α 90.0, β 90.0, γ 90.0
Li 4b 0.500 0.000 0.000
Br 4a 0.000 0.000 0.000
Li has 6 Br at 2.61 Å.

VASP's OSZICAR for LiBr at 5 GPa, and the stress from its OUTCAR, to which the script adds a correction for the finite basis (the Pulay stress):
       N       E                     dE             d eps       ncg     rms          rms(c)
DAV:   1    -0.205460951890E+02   -0.20546E+02   -0.26013E-01  1856   0.188E+00    0.730E-01
DAV:   2    -0.205484358424E+02   -0.23407E-02   -0.74489E-03  2720   0.371E-01    0.508E-01
DAV:   3    -0.205508881588E+02   -0.24523E-02   -0.39544E-03  1936   0.390E-01    0.521E-02
DAV:   4    -0.205509092677E+02   -0.21109E-04   -0.15161E-05  2576   0.213E-02    0.358E-02
DAV:   5    -0.205509592946E+02   -0.50027E-04   -0.21665E-05  1984   0.298E-02    0.405E-03
DAV:   6    -0.205509607954E+02   -0.15009E-05   -0.48087E-07  2592   0.326E-03    0.259E-03
DAV:   7    -0.205509664530E+02   -0.56576E-05   -0.11726E-07  1984   0.208E-03    0.111E-03
DAV:   8    -0.205509644989E+02    0.19541E-05   -0.16661E-08  1344   0.749E-04    0.130E-04
DAV:   9    -0.205509647568E+02   -0.25792E-06   -0.65022E-10  1136   0.122E-04
   1 F= -.20550965E+02 E0= -.20550965E+02  d E =-.307625E-25
  in kB      48.72073    48.72073    48.72073    -0.00000     0.00000    -0.00000
  external pressure =       48.72 kB  Pullay stress =        0.00 kB
